# A search for the whole electrode reaction for F1-1: Na3Hg2HN6O19

Its self-consistent runs, the preliminary ones and those for corrections included. Energies and band edges depend on the cutoff and k-points, and different programs and functionals share no zero
| Program | Functional | Cutoff (eV) | Cell | Å³/atom | k-points | Energy (eV) | Pressure (GPa) | Largest force (eV/Å) |
| --- | --- | --- | --- | --- | --- | --- | --- | --- |
| VASP | r2scan+rvv10 (spin) | 500 | Hg8N16O48 | 12.807 | 5 | −836.30479 |  | 0.3047 |
| VASP | r2scan+rvv10 | 600 | Hg8N16O48 | 12.171 | 3 | −836.84717 | −0.007 | 0.0285 |
| VASP | r2scan+rvv10 | 600 | Hg8N16O48 | 12.171 | 12 | −836.84722 | −0.130 | 0.0300 |
| VASP | r2scan+rvv10 (spin) | 500 | Na2N2O6 | 12.126 | 10 | −69.59140 |  | 0.1791 |
| VASP | r2scan+rvv10 | 600 | Na2N2O6 | 11.753 | 5 | −69.64188 | 0.066 | 0.0076 |
| VASP | r2scan+rvv10 | 600 | Na2N2O6 | 11.753 | 28 | −69.64215 | −0.051 | 0.0074 |
| VASP | r2scan+rvv10 (spin) | 500 | Hg4H4N4O16 | 12.460 | 8 | −351.86076 |  | 0.2317 |
| VASP | r2scan+rvv10 | 600 | Hg4H4N4O16 | 11.598 | 6 | −352.13452 | 0.015 | 0.0344 |
| VASP | r2scan+rvv10 | 600 | Hg4H4N4O16 | 11.598 | 26 | −352.13470 | −0.122 | 0.0335 |
| VASP | r2scan+rvv10 (spin) | 500 | Li3Hg1 | 17.050 | 12 | −61.99606 |  | 0.0000 |
| VASP | r2scan+rvv10 | 600 | Li3Hg1 | 17.019 | 18 | −61.98620 | 0.031 | 0.0000 |
| VASP | r2scan+rvv10 | 600 | Li3Hg1 | 17.032 | 18 | −61.98630 | 0.006 | 0.0000 |
| VASP | r2scan+rvv10 | 600 | Li3Hg1 | 17.032 | 163 | −61.97760 | −0.168 | 0.0000 |
| VASP | r2scan+rvv10 (spin) | 500 | Li6N2 | 8.394 | 12 | −45.98804 |  | 0.0185 |
| VASP | r2scan+rvv10 | 600 | Li6N2 | 8.404 | 10 | −46.01380 | 0.009 | 0.0023 |
| VASP | r2scan+rvv10 | 600 | Li6N2 | 8.404 | 36 | −46.01555 | 0.013 | 0.0033 |
| VASP | r2scan+rvv10 (spin) | 500 | Na15Li1 | 36.665 | 6 | −53.13489 |  | 0.0160 |
| VASP | r2scan+rvv10 | 600 | Na15Li1 | 36.062 | 6 | −53.17689 | 0.000 | 0.0061 |
| VASP | r2scan+rvv10 | 600 | Na15Li1 | 36.062 | 18 | −53.06638 | 0.036 | 0.0107 |
| VASP | r2scan+rvv10 (spin) | 500 | Li2O1 | 7.961 | 16 | −19.90133 |  | 0.0000 |
| VASP | r2scan+rvv10 | 600 | Li2O1 | 7.968 | 10 | −19.90801 | 0.002 | 0.0000 |
| VASP | r2scan+rvv10 | 600 | Li2O1 | 7.968 | 35 | −19.90823 | 0.003 | 0.0000 |
| VASP | r2scan+rvv10 (spin) | 500 | Li8H2N2 | 9.508 | 14 | −62.87292 |  | 0.0283 |
| VASP | r2scan+rvv10 | 600 | Li8H2N2 | 9.532 | 8 | −62.91606 | −0.024 | 0.0086 |
| VASP | r2scan+rvv10 | 600 | Li8H2N2 | 9.532 | 36 | −62.91831 | −0.034 | 0.0080 |
| VASP | r2scan+rvv10 (spin) | 500 | Na4 | 37.219 | 10 | −13.22443 |  | 0.0000 |
| VASP | r2scan+rvv10 | 600 | Na4 | 37.002 | 14 | −13.13524 | −0.003 | 0.0000 |
| VASP | r2scan+rvv10 | 600 | Na4 | 37.002 | 72 | −13.11468 | 0.024 | 0.0000 |
